# Phonons of LiSnCl5 in DFT: LiSn2Pd2Cl9

Calculated with VASP (r²SCAN+rVV10) and phonopy.

## The displacements

| Run | Atom | Displacement (Å) | Energy above the undisplaced cell (meV) | Restoring force over displacement (eV/Å²) | Electronic steps |
| --- | --- | --- | --- | --- | --- |
| 1 | Li 1 | 0.0155 0.0126 0.0000 | 0.19 | 1.881 | 11 |
| 2 | Li 1 | −0.0155 0.0126 −0.0000 | 0.41 | 2.443 | 12 |
| 3 | Li 1 | −0.0097 0.0000 0.0175 | 0.56 | 2.427 | 10 |
| 4 | Cl 9 | 0.0155 0.0126 0.0000 | 1.24 | 5.818 | 14 |
| 5 | Cl 9 | −0.0155 0.0126 −0.0000 | 0.54 | 3.349 | 13 |
| 6 | Cl 9 | −0.0097 0.0000 0.0175 | 1.16 | 5.226 | 12 |
| 7 | Cl 17 | 0.0155 0.0126 0.0000 | 1.68 | 7.434 | 10 |
| 8 | Cl 17 | −0.0155 0.0126 −0.0000 | 0.66 | 3.148 | 13 |
| 9 | Cl 17 | −0.0097 0.0000 0.0175 | 1.04 | 5.080 | 13 |
| 10 | Cl 25 | 0.0155 0.0126 0.0000 | 0.47 | 2.739 | 11 |
| 11 | Cl 25 | −0.0155 0.0126 −0.0000 | 1.16 | 5.130 | 8 |
| 12 | Cl 25 | −0.0097 0.0000 0.0175 | 0.82 | 4.182 | 11 |
| 13 | Cl 33 | 0.0155 0.0126 0.0000 | 0.43 | 2.104 | 11 |
| 14 | Cl 33 | −0.0155 0.0126 −0.0000 | 1.94 | 10.257 | 13 |
| 15 | Cl 33 | −0.0097 0.0000 0.0175 | 1.30 | 6.184 | 11 |
| 16 | Cl 41 | 0.0155 0.0126 0.0000 | 0.63 | 2.698 | 11 |
| 17 | Cl 41 | −0.0155 0.0126 −0.0000 | 1.95 | 8.820 | 10 |
| 18 | Cl 41 | −0.0097 0.0000 0.0175 | 1.32 | 6.262 | 10 |
| 19 | Sn 49 | 0.0155 0.0126 0.0000 | 3.43 | 17.266 | 14 |
| 20 | Sn 49 | −0.0155 0.0126 −0.0000 | 2.71 | 14.350 | 14 |
| 21 | Sn 49 | −0.0097 0.0000 0.0175 | 3.14 | 16.285 | 10 |
| 22 | Li 1 | −0.0155 −0.0126 −0.0000 | 0.37 | 1.019 | 11 |
| 23 | Li 1 | 0.0155 −0.0126 0.0000 | 0.31 | 1.405 | 13 |
| 24 | Li 1 | 0.0097 0.0000 −0.0175 | 0.18 | 1.535 | 11 |
| 25 | Cl 9 | −0.0155 −0.0126 −0.0000 | 1.11 | 5.607 | 13 |
| 26 | Cl 9 | 0.0155 −0.0126 0.0000 | 0.87 | 3.366 | 13 |
| 27 | Cl 9 | 0.0097 0.0000 −0.0175 | 0.97 | 5.209 | 11 |
| 28 | Cl 17 | −0.0155 −0.0126 −0.0000 | 1.44 | 7.807 | 12 |
| 29 | Cl 17 | 0.0155 −0.0126 0.0000 | 0.68 | 3.217 | 11 |
| 30 | Cl 17 | 0.0097 0.0000 −0.0175 | 1.05 | 4.996 | 15 |
| 31 | Cl 25 | −0.0155 −0.0126 −0.0000 | 0.67 | 2.749 | 11 |
| 32 | Cl 25 | 0.0155 −0.0126 0.0000 | 0.96 | 5.119 | 14 |
| 33 | Cl 25 | 0.0097 0.0000 −0.0175 | 0.91 | 4.110 | 11 |
| 34 | Cl 33 | −0.0155 −0.0126 −0.0000 | 0.47 | 2.075 | 13 |
| 35 | Cl 33 | 0.0155 −0.0126 0.0000 | 2.12 | 9.699 | 13 |
| 36 | Cl 33 | 0.0097 0.0000 −0.0175 | 1.21 | 6.054 | 11 |
| 37 | Cl 41 | −0.0155 −0.0126 −0.0000 | 0.52 | 2.748 | 12 |
| 38 | Cl 41 | 0.0155 −0.0126 0.0000 | 1.74 | 9.342 | 14 |
| 39 | Cl 41 | 0.0097 0.0000 −0.0175 | 1.27 | 6.356 | 13 |
| 40 | Sn 49 | −0.0155 −0.0126 −0.0000 | 3.51 | 17.118 | 11 |
| 41 | Sn 49 | 0.0155 −0.0126 0.0000 | 3.07 | 14.151 | 11 |
| 42 | Sn 49 | 0.0097 0.0000 −0.0175 | 3.46 | 16.293 | 14 |

## The run that the report quotes

```
DAV:   8    -0.538672021903E+03    0.34271E-04   -0.63254E-05   848   0.494E-02    0.558E-02
DAV:   9    -0.538672047590E+03   -0.25688E-04   -0.30248E-05   728   0.266E-02    0.113E-02
DAV:  10    -0.538672035969E+03    0.11621E-04   -0.11152E-05   496   0.222E-02    0.100E-02
DAV:  11    -0.538672033547E+03    0.24220E-05   -0.17238E-06   392   0.219E-02    0.630E-03
DAV:  12    -0.538672028848E+03    0.46991E-05   -0.11907E-06   392   0.226E-02    0.288E-03
DAV:  13    -0.538672026411E+03    0.24372E-05   -0.10473E-06   392   0.160E-02    0.387E-03
DAV:  14    -0.538672027684E+03   -0.12728E-05   -0.11214E-06   392   0.121E-02
   1 F= -.53867203E+03 E0= -.53867203E+03  d E =-.118969E-38
```

```
  FREE ENERGIE OF THE ION-ELECTRON SYSTEM (eV)
  ---------------------------------------------------
  free  energy   TOTEN  =      -538.67202768 eV

  energy  without entropy=     -538.67202768  energy(sigma->0) =     -538.67202768
 POSITION                                       TOTAL-FORCE (eV/Angst)
 -----------------------------------------------------------------------------------
      0.03040      6.22907      1.60023        -0.000686      0.013855     -0.015853
      0.03040     13.42425      1.60023         0.002081      0.006105     -0.001505
     -2.97006      2.63148      3.70942        -0.001253      0.002946      0.013803
     -2.97006      9.82666      3.70942        -0.001278      0.006370      0.001654
     -5.90971      0.96611      9.01908        -0.001679     -0.006803     -0.000591
     -5.90971      8.16129      9.01908        -0.001912     -0.006159     -0.000940
     -2.90926      4.56370      6.90989         0.018122     -0.006037     -0.011512
     -2.90926     11.75888      6.90989         0.002920     -0.006365      0.000174
     -4.40157      6.33181      1.44685        -0.006368      0.002904     -0.004462
      4.42181      6.33181      1.45666        -0.007501      0.002161     -0.004196
      1.48215      4.46096      6.76632        -0.009881     -0.015582     -0.047218
     -7.34123      4.46096      6.75651        -0.007860     -0.002269     -0.007448
    -10.30112      8.05855      9.16266         0.007685     -0.003243      0.008143
     -1.47774      8.05855      9.17246         0.008474     -0.002545      0.009474
      1.46191      9.92940      3.86281         0.006357      0.002261      0.004125
     -7.36146      9.92940      3.85300         0.014582     -0.019014     -0.032455
     -4.47266      4.36623      4.85757        -0.009331     -0.005211     -0.004547
     -4.47266     11.56141      4.85757        -0.005556     -0.004022     -0.008172
      1.53301      7.96382      0.45209         0.003364     -0.004472      0.006546
     -7.29037      7.96382      0.44228         0.004185     -0.002958      0.004922
     -1.40665      2.82895      5.76175         0.043472      0.055798     -0.039564
     -1.40665     10.02413      5.76175         0.005287      0.004391      0.002082
      1.41106      6.42654     10.17704        -0.005025      0.004812     -0.002320
     -7.41232      6.42654     10.16723        -0.003644      0.002233     -0.002326
     -4.31848      6.37993      8.05156         0.004328      0.000753      0.008502
     -4.31848     13.57511      8.05156         0.006843     -0.000166      0.006107
     -4.50049      2.78234      7.87741        -0.007583     -0.001349     -0.003577
     -4.50049      9.97752      7.87741        -0.002880     -0.001701     -0.004114
     -1.56083      0.81525      2.56776        -0.005758      0.001371     -0.004235
     -1.56083      8.01043      2.56776        -0.004470     -0.002153     -0.003302
     -1.37882      4.41284      2.74190        -0.019808     -0.000745     -0.061383
     -1.37882     11.60802      2.74190         0.006066      0.000253      0.003509
     -1.57772      4.57470      9.03812        -0.005805      0.007755      0.001785
    -10.40110      4.57470      9.02831        -0.001705      0.004784     -0.003533
     -7.24125      8.17229      6.89086         0.002745      0.004332     -0.000024
      1.58213      8.17229      6.90067         0.002254      0.005232      0.002212
      4.52179      9.81566      1.59101         0.003066     -0.002711      0.005639
     -4.30159      9.81566      1.58120         0.001515     -0.004074      0.005670
     -7.46144      6.21807      3.71865        -0.000781     -0.003669     -0.005849
      1.36193      6.21807      3.72846         0.074556      0.073446     -0.060699
     -1.43754      6.25345      5.83199         0.067380     -0.081323     -0.056486
    -10.26092      6.25345      5.82218         0.002383     -0.007242     -0.000490
     -7.38143      9.85104     10.09699        -0.002318     -0.008206      0.000554
     -7.38143      2.65586     10.09699        -0.001116     -0.005598      0.000215
      4.38161      8.13692      4.79714        -0.003949      0.004096     -0.001754
     -4.44177      8.13692      4.78733        -0.007281      0.010292     -0.002041
      1.50211     11.73451      0.52233         0.001877      0.007438      0.000896
      1.50211      4.53933      0.52233        -0.003537      0.003824      0.006060
     -0.05154      4.61580      4.75736        -0.180247     -0.028598      0.282268
     -0.06122     11.81098      4.77486        -0.008229      0.010074      0.012427
     -3.00088      6.17697     10.08452         0.004008     -0.011235     -0.007522
    -11.82426      6.17697     10.07471        -0.005724     -0.008831      0.001581
     -5.81809      2.57938      5.84446         0.011154     -0.006339     -0.002422
     -5.81809      9.77456      5.84446         0.009690      0.002524      0.036363
      5.94494      8.21339      0.54461         0.005821      0.006840     -0.011515
     -2.87843      8.21339      0.53480         0.002950      0.011773     -0.012651
 -----------------------------------------------------------------------------------
    total drift:                               -0.000076      0.000713      0.001357
```

## Frequencies at the wave vectors that the supercell holds, in THz

(0.500, 0.500, 0.500): 1.00 1.00 1.28 1.28 1.62 1.62 1.71 1.71 1.95 1.95 2.23 2.23 2.40 2.40 2.68 2.68 2.74 2.74 2.95 2.95 3.06 3.06 3.31 3.31 3.58 3.58 3.73 3.73 3.81 3.81 4.08 4.08 4.29 4.29 4.46 4.46 4.80 4.80 4.92 4.92 5.00 5.00 5.18 5.18 5.59 5.59 5.83 5.83 6.15 6.15 6.33 6.33 6.61 6.61 7.03 7.03 7.31 7.31 7.63 7.63 7.83 7.83 8.13 8.13 8.46 8.46 8.57 8.57 8.68 8.68 9.21 9.21 9.46 9.46 9.53 9.53 9.91 9.91 10.14 10.14 10.36 10.36 10.75 10.75

Further known sources of error: the phonons' missing dipole–dipole term.
